# Thermal conductivity of the lattice: Fe5Pd4O2F14, polymorph S10

The nominal charges in Fe5Pd4O2F14 are Fe +2, Pd +2, O -2 and F -1.

Thermal conductivity of the lattice of polymorph S10, from three-phonon and isotope scattering in the learned potential (phono3py, relaxation times, with the terms between branches)
| T (K) | Mean over directions (W/(m K)) | Share from coherence between branches |
| --- | --- | --- |
| 100 | 3.93 | 5% |
| 200 | 2.15 | 20% |
| 300 | 1.70 | 34% |
| 600 | 1.30 | 57% |
| 900 | 1.17 | 68% |

At 300 K, in W/(m K)
| Mean | Error bar | Along a | Along b | Along c | Mean with 30 nm grains |
| --- | --- | --- | --- | --- | --- |
| 1.70 | ±0.20 | 2.43 | 1.88 | 0.965 | 1.46 |

Sources of the error bar of S10, added in quadrature
| Source | Arithmetic | Change (W/(m K)) |
| --- | --- | --- |
| Mesh, carried on to an endless one | (1.700 − 1.630)/(∛(240/96) − 1) | 0.196 |
| Range of the constants | 1.594 − 1.630 | −0.036 |

Diffusivity κ/C and effusivity √(κC) of S10, from the mean conductivity and the harmonic heat capacity
| T (K) | κ (W/(m K)) | C (MJ/(m³ K)) | Diffusivity (mm²/s) | Effusivity (W √s/(m² K)) |
| --- | --- | --- | --- | --- |
| 100 | 3.93 | 1.22 | 3.22 | 2190 |
| 300 | 1.70 | 2.42 | 0.702 | 2030 |
| 600 | 1.30 | 2.76 | 0.472 | 1900 |

The modes of S10 at 300 K, with medians weighted by the heat carried as particles
| Median frequency (THz) | Speed (km/s) | Lifetime (ps) | Mean free path (nm) |
| --- | --- | --- | --- |
| 1.8 | 1.77 | 3.6 | 6.2 |

Anharmonicity of S10
| T (K) | Width ÷ frequency, capped at 100%, mean by heat capacity | Heat capacity in overdamped modes | Anharmonic share of the rms force |
| --- | --- | --- | --- |
| 100 | 0.9% | 0.0% | 22% |
| 300 | 3.0% | 0.0% | 28% |
| 600 | 6.0% | 0.0% | 37% |

Limits and warnings
The bar is the mean's alone, and covers the mesh and the range of the third-order constants, but those constants weren't tested against DFT for S10. It doesn't cover the harmonic supercell's size, four-phonon scattering, the shift of frequencies with temperature or defects, which may matter more.
This is the lattice's part alone. If it is a metal, as in the DFT that relaxed it, the electrons carry heat too and scatter the phonons, and both are left out.
The potential has no spins, so magnetic order, its heat capacity and its coupling to the lattice are left out.
No separate long-range electric term is added to the phonons, so the splitting of longitudinal from transverse optical modes is missing at Γ and rough near it.
The values are for a perfect crystal, and assume that the phase survives at each temperature.

Wall time and hardware
The test of anharmonicity, the third-order constants and phono3py's three runs, in the learned potential, for S10 (25 atoms in the cell): 516 s on one H100 and 20 CPU cores, both shared with up to five other calculations.


